# Thermal expansion and heat capacity: CeV3SbF20, polymorph S8

The nominal charges in CeV3SbF20 are Ce +3, V +4, Sb +5 and F -1.

Thermal expansion and heat capacity of polymorph S8, from harmonic phonons in the learned potential
| At 300 K | Value | Error bar | The bar covers |
| --- | --- | --- | --- |
| Volume expansion, first order (10⁻⁶/K) | 83.0 | ±22.2 | supercell, mesh and strain; the two theories |
| Volume expansion, quasi-harmonic over volume (10⁻⁶/K) | 105.2 | ±22.2 | the two theories |
| Grüneisen parameter, αBV/Cv | 0.47 | ±0.12 | supercell, mesh and strain; the two theories |
| Cp (J/(K mol of atoms)) | 20.28 | ±0.13 | supercell, mesh and strain; the expansion's bar |
| Vibrational entropy (J/(K mol of atoms)) | 24.39 | ±0.01 | supercell, mesh and strain |
| Static bulk modulus (GPa) | 12.9 | ±0.1 | supercell, mesh and strain |
| Bulk modulus, quasi-harmonic over volume (GPa) | 8.6 | not calculated | nothing |
| Cp (J/(g K)) | 0.638 | ±0.004 | supercell, mesh and strain; the expansion's bar |
| Debye temperature of the hot limit, from the mean square frequency (K) | 711 | not calculated | nothing |

Linear expansion of S8 at 300 K, to first order (10⁻⁶/K)
| Run | Along a | Along b | Along c | Least principal value | Middle | Greatest |
| --- | --- | --- | --- | --- | --- | --- |
| Main | 12.0 | 55.4 | 31.4 | −8.0 | 23.5 | 67.5 |
| Repeated with other settings | 11.9 | 55.8 | 30.7 | −9.9 | 24.3 | 68.0 |

Against temperature
| T (K) | Volume expansion, first order (10⁻⁶/K) | Volume expansion, quasi-harmonic over volume (10⁻⁶/K) | Cp, first order (J/(g K)) | Bulk modulus, quasi-harmonic over volume (GPa) |
| --- | --- | --- | --- | --- |
| 100 | 59.9 | 75.7 | 0.319 | 10.2 |
| 200 | 76.8 | 96.6 | 0.530 | 9.4 |
| 300 | 83.0 | 105.2 | 0.638 | 8.6 |
| 400 | 85.9 | 108.9 | 0.697 | 7.8 |

Sources of the error bar on the first-order volume expansion of S8, added in quadrature
| Source | Arithmetic | Change (10⁻⁶/K) |
| --- | --- | --- |
| supercell, mesh and strain | 82.41 − 83.03 | −0.62 |
| the two theories | 105.19 − 83.03 | 22.16 |

Limits and warnings
No bar covers anharmonicity beyond the quasi-harmonic level or the functional's error.
The potential has no spins, so magnetic order, its heat capacity and its coupling to the lattice are left out.
In S8 47% of the rms force at 600 K isn't harmonic, so its values at that temperature and above are rough.
No separate long-range electric term is added to the phonons, so the splitting of longitudinal from transverse optical modes is missing at Γ and rough near it.
Values above room temperature assume that the phase survives.

Wall time and hardware
The relaxation and the phonons at rest, under strain and at each volume, with their tests, in the learned potential, for S8 (50 atoms in the cell): 280 s on one H100 and 20 CPU cores, both shared with up to five other calculations.


Relaxed in the learned potential, S8 has the same structure as S11, with no atom over 0.01 Å from its counterpart. So these values
  are that one structure's, and can't tell those polymorphs apart.

The route over volume fits a parabola to the phonons' free energy and entropy. On the same volumes, other polynomials give:
| T (K) | Fit | Volume expansion (10⁻⁶/K) | Bulk modulus (GPa) |
| --- | --- | --- | --- |
| 400 | Parabola, as above | 108.9 | 7.8 |
| 400 | Cubic | 95.1 | 9.4 |
| 400 | Quartic | 101.5 | 9.3 |
So these quasi-harmonic values hang on the fit's order, which no bar covers. The higher orders also follow the noise more, so they
  don't replace the parabola's.